# Phonons of TiO2 in DFT: TiMn2Se4O2

Calculated with VASP (r²SCAN+rVV10) and phonopy.

## The displacements

| Run | Atom | Displacement (Å) | Energy above the undisplaced cell (meV) | Restoring force over displacement (eV/Å²) | Electronic steps |
| --- | --- | --- | --- | --- | --- |
| 1 | O 1 | −0.0171 −0.0104 0.0000 | 2.92 | 17.408 | 12 |
| 2 | O 1 | −0.0171 0.0104 0.0000 | 1.36 | 9.092 | 12 |
| 3 | O 1 | 0.0000 −0.0098 −0.0174 | 2.22 | 13.793 | 12 |
| 4 | Ti 65 | −0.0171 −0.0104 0.0000 | 3.68 | 19.026 | 12 |
| 5 | Ti 65 | 0.0000 −0.0098 −0.0174 | 3.83 | 20.078 | 12 |
| 6 | O 1 | 0.0171 0.0104 0.0000 | 3.65 | 17.996 | 12 |
| 7 | O 1 | 0.0171 −0.0104 0.0000 | 1.74 | 8.955 | 12 |
| 8 | O 1 | 0.0000 0.0098 0.0174 | 2.82 | 13.912 | 12 |
| 9 | Ti 65 | 0.0171 0.0104 0.0000 | 3.60 | 19.951 | 12 |
| 10 | Ti 65 | 0.0000 0.0098 0.0174 | 3.72 | 20.222 | 12 |

## The run that the report quotes

```
DAV:   6    -0.117149881715E+04   -0.22198E-02   -0.23844E-02  1704   0.624E-01    0.125E-01
DAV:   7    -0.117149903948E+04   -0.22233E-03   -0.34427E-03  1792   0.274E-01    0.123E-01
DAV:   8    -0.117149888499E+04    0.15449E-03   -0.70936E-04  1624   0.108E-01    0.692E-02
DAV:   9    -0.117149884574E+04    0.39246E-04   -0.23710E-04  1584   0.506E-02    0.387E-02
DAV:  10    -0.117149881416E+04    0.31582E-04   -0.11771E-04  1440   0.403E-02    0.872E-03
DAV:  11    -0.117149881278E+04    0.13781E-05   -0.47576E-05  1312   0.237E-02    0.565E-03
DAV:  12    -0.117149881391E+04   -0.11299E-05   -0.60104E-06   800   0.167E-02
   1 F= -.11714988E+04 E0= -.11714988E+04  d E =-.146426E-17
```

```
  FREE ENERGIE OF THE ION-ELECTRON SYSTEM (eV)
  ---------------------------------------------------
  free  energy   TOTEN  =     -1171.49881391 eV

  energy  without entropy=    -1171.49881391  energy(sigma->0) =    -1171.49881391
 POSITION                                       TOTAL-FORCE (eV/Angst)
 -----------------------------------------------------------------------------------
    -10.29696      3.39453     -2.04811        -0.006997     -0.018595      0.024217
     -5.76238     -2.10256     -2.04811         0.005749      0.006053     -0.002655
    -10.29696     -2.10256     -2.04811        -0.017183     -0.011767     -0.011743
    -14.83153     -2.10256     -2.04811        -0.015392     -0.007633     -0.012126
    -10.29696     -7.59966     -6.93338        -0.006334      0.002732     -0.026656
     -5.76238     -2.10256     -6.93338        -0.036102     -0.016424     -0.028447
    -10.29696     -2.10256     -6.93338        -0.020273     -0.008622     -0.020180
    -14.83153     -2.10256     -6.93338        -0.016149     -0.005285     -0.017123
     -3.49509     -0.64599     -2.83715        -0.067680      0.088760      0.068837
     -8.02967     -0.64599     -2.83715        -0.009683     -0.004176      0.019144
    -12.56425     -0.64599     -2.83715        -0.016765      0.005468      0.016657
     -8.02967     -6.14308     -2.83715        -0.028588      0.006000      0.029753
    -12.56425     -6.14308     -7.72242        -0.011254      0.012820     -0.005152
     -8.02967     -0.64599     -7.72242        -0.015012      0.005449      0.007556
     -3.49509     -6.14308     -7.72242        -0.011633      0.002330      0.005631
     -8.02967     -6.14308     -7.72242        -0.009511      0.006749      0.005829
    -10.10864     -6.14308     -4.49075         0.008321      0.013504      0.013326
     -5.57407     -0.64599     -4.49075         0.008080      0.014405      0.011994
    -10.10864     -0.64599     -4.49075         0.009882     -0.007016     -0.012030
    -14.64322     -0.64599     -4.49075         0.012108      0.004111     -0.010874
    -10.10864     -6.14308     -9.37602         0.018832      0.009029     -0.018210
    -14.64322     -6.14308     -9.37602         0.013738      0.005998     -0.017369
    -10.10864     -0.64599     -9.37602         0.017478      0.000830     -0.032104
     -5.57407     -6.14308     -9.37602         0.028834      0.003333     -0.035924
     -3.30678     -2.10256     -0.39452         0.011254      0.002817     -0.002440
     -7.84136     -2.10256     -0.39452         0.017485     -0.007644      0.013342
    -12.37593     -2.10256     -0.39452         0.012486     -0.008729      0.005807
     -7.84136      3.39453     -0.39452        -0.004692      0.003134     -0.000853
     -3.30678     -2.10256     -5.27979         0.019751      0.044466      0.059055
     -7.84136     -2.10256     -5.27979         0.016082     -0.007160      0.016909
    -12.37593     -2.10256     -5.27979         0.015098     -0.007874      0.014907
     -7.84136     -7.59966     -5.27979         0.024761     -0.004858      0.018800
    -10.29696      2.10256     -4.49075         0.012443     -0.018172      0.011762
     -5.76238     -3.39453     -4.49075        -0.019148      0.002447     -0.008622
    -10.29696     -3.39453     -4.49075        -0.013743      0.005613     -0.009939
    -14.83153     -3.39453     -4.49075         0.000183      0.000185     -0.000187
    -10.29696     -8.89163     -9.37602        -0.015806      0.001028     -0.023762
     -5.76238     -3.39453     -9.37602        -0.016501      0.004381     -0.018825
    -10.29696     -3.39453     -9.37602        -0.018996      0.014472     -0.023729
    -14.83153     -3.39453     -9.37602        -0.016520      0.008062     -0.018815
    -12.56425      0.64599     -0.39452        -0.004348      0.002444      0.005438
     -8.02967     -4.85111     -0.39452        -0.019927     -0.018235      0.004493
     -3.49509      0.64599     -0.39452        -0.010371     -0.015527     -0.003920
     -8.02967      0.64599     -0.39452        -0.011914     -0.002933      0.012775
     -3.49509     -4.85111     -5.27979        -0.032974     -0.025748      0.021221
     -8.02967     -4.85111     -5.27979        -0.017043     -0.004192      0.019364
    -12.56425     -4.85111     -5.27979        -0.016094      0.006647      0.031005
     -8.02967      0.64599     -5.27979        -0.004813     -0.007529      0.005295
    -10.10864      0.64599     -2.04811         0.004244      0.002623      0.004210
    -14.64322      0.64599     -2.04811         0.011413     -0.005041     -0.009353
    -10.10864     -4.85111     -2.04811         0.008257     -0.027472     -0.011514
     -5.57407      0.64599     -2.04811         0.030024     -0.018707     -0.017105
    -10.10864      0.64599     -6.93338         0.034055     -0.020952     -0.033237
     -5.57407     -4.85111     -6.93338         0.015817     -0.008956     -0.017884
    -10.10864     -4.85111     -6.93338         0.016357     -0.001947     -0.017139
    -14.64322     -4.85111     -6.93338         0.009886      0.008690     -0.020121
     -3.30678     -3.39453     -2.83715         0.033095      0.035565      0.038207
     -7.84136     -3.39453     -2.83715         0.015883      0.003871      0.017776
    -12.37593     -3.39453     -2.83715         0.012582     -0.008031      0.015778
     -7.84136      2.10256     -2.83715         0.027502      0.018030      0.027317
     -3.30678     -3.39453     -7.72242         0.002222     -0.001767     -0.010784
     -7.84136     -3.39453     -7.72242         0.011760      0.005636      0.008389
    -12.37593     -3.39453     -7.72242         0.017017      0.011200      0.009033
     -7.84136     -8.89163     -7.72242         0.015579      0.007370      0.007991
     -2.26729     -1.77374     -3.64652         0.033056     -0.172912     -0.361889
     -6.80187     -1.78355     -3.66395        -0.004265      0.014896     -0.019795
    -11.33644     -1.78355     -3.66395         0.009177      0.020182     -0.012219
    -15.87102     -1.78355     -3.66395         0.001327      0.001154     -0.012035
    -11.33644     -7.28065     -8.54922        -0.003541      0.009799      0.023768
     -6.80187     -1.78355     -8.54922         0.014560      0.009240      0.022992
    -11.33644     -1.78355     -8.54922         0.001764      0.006591      0.025742
     -6.80187     -7.28065     -8.54922        -0.008882      0.002025      0.010398
     -9.06916      4.53210     -1.22132         0.078103      0.037281      0.049844
     -4.53458     -0.96500     -1.22132        -0.068801     -0.015406      0.079812
     -9.06916     -0.96500     -1.22132         0.000235     -0.005163     -0.000299
    -13.60373     -0.96500     -1.22132         0.001930     -0.009704      0.001994
     -9.06916     -6.46209     -6.10659        -0.027240     -0.025520      0.015153
     -4.53458     -0.96500     -6.10659         0.081979     -0.078561      0.043870
     -9.06916     -0.96500     -6.10659        -0.000610      0.005372      0.005650
    -13.60373     -0.96500     -6.10659         0.005625      0.000948      0.008216
    -11.33644      1.78355     -1.22132        -0.022321     -0.074970      0.016913
     -6.80187     -3.71355     -1.22132         0.000109     -0.010070      0.002870
    -11.33644     -3.71355     -1.22132        -0.001876      0.019210      0.019578
     -6.80187      1.78355     -1.22132        -0.006799     -0.006217     -0.002224
     -2.26729     -3.71355     -6.10659        -0.003511      0.067581      0.096461
     -6.80187     -3.71355     -6.10659         0.007565     -0.000470      0.001340
    -11.33644     -3.71355     -6.10659        -0.001770     -0.013130      0.001597
    -15.87102     -3.71355     -6.10659        -0.009330     -0.017326     -0.001150
     -9.06916      0.96500     -3.66395        -0.053633      0.048986     -0.049909
     -4.53458     -4.53210     -3.66395         0.009460      0.013593     -0.028749
     -9.06916     -4.53210     -3.66395         0.004955      0.012031     -0.030135
    -13.60373     -4.53210     -3.66395        -0.042484      0.050160     -0.049584
     -9.06916    -10.02919     -8.54922        -0.005149      0.013549      0.023584
     -4.53458     -4.53210     -8.54922         0.004546      0.023795      0.021888
     -9.06916     -4.53210     -8.54922         0.001624      0.000188      0.008608
    -13.60373     -4.53210     -8.54922        -0.002619     -0.002394      0.014714
 -----------------------------------------------------------------------------------
    total drift:                               -0.000279     -0.000715      0.000029
```

## Frequencies at the wave vectors that the supercell holds, in THz

(−0.250, 0.250, 0.500): 3.31 3.84 4.18 5.13 5.97 6.31 6.98 7.56 7.93 8.13 8.24 8.95 9.31 10.00 10.02 10.14 10.44 11.03 11.71 11.80 12.30 12.56 13.18 13.65 13.78 14.17 14.72 14.83 15.76 15.82 16.47 17.20 21.05 21.69 24.03 24.20

(0.500, 0.500, 0.000): 3.77 3.77 3.77 3.77 6.60 6.60 6.60 6.60 8.83 8.83 8.83 8.83 9.25 9.25 9.25 9.25 11.28 11.28 11.28 11.28 12.89 12.89 12.89 12.89 14.81 14.81 14.81 14.81 15.31 15.31 15.31 15.31 23.06 23.06 23.06 23.06

(0.000, 0.500, 0.000): 4.11 4.11 4.19 4.19 5.90 5.90 7.16 7.16 7.25 7.25 7.76 7.76 10.31 10.31 10.60 10.60 11.10 11.10 11.75 11.75 13.00 13.00 13.33 13.33 13.87 13.87 14.30 14.30 15.71 15.71 16.61 16.61 22.95 22.95 23.68 23.68

(0.500, 0.000, 0.000): 4.21 4.21 4.64 4.64 7.02 7.02 7.21 7.21 8.21 8.21 8.78 8.78 9.04 9.04 9.45 9.45 10.37 10.37 12.08 12.08 12.75 12.75 13.46 13.46 14.75 14.75 14.88 14.88 15.95 15.95 15.97 15.97 21.51 21.51 25.23 25.23

Further known sources of error: the phonons' missing dipole–dipole term.
